# Self-consistent phonons for S3: Sr5Ge2Cl2

Its self-consistent runs, the preliminary ones and those for corrections included. Energies and band edges depend on the cutoff and k-points, and different programs and functionals share no zero. A gap that is reported also takes in k-points off these meshes
| Program | Functional | Cutoff (eV) | Cell | Å³/atom | k-points | Energy (eV) | Band edges on its mesh (eV) | Pressure (GPa) | Largest force (eV/Å) |
| --- | --- | --- | --- | --- | --- | --- | --- | --- | --- |
| Our DFT code | r2scan+rvv10 | 500 | Sr20Ge8Cl8 | 30.954 | 5 | −114198.80435 | 7.7660 8.1659 | −0.009 | 0.0600 |
| Our DFT code | r2scan+rvv10 | 500 | Sr20Ge8Cl8 | 30.950 | 9 | −114198.85271 | 7.7792 8.1771 | −0.002 | 0.0013 |
| Our DFT code | r2scan+rvv10 | 500 | Sr20Ge8Cl8 | 30.950 | 17 | −114198.86017 | 7.7788 8.1770 | −0.001 | 0.0019 |
| Our DFT code | r2scan+rvv10 | 500 | Sr20Ge8Cl8 | 30.950 | 9 | −114198.86338 | 7.6481 8.3488 | 0.000 | 0.0036 |
| Our DFT code | r2scan+rvv10 | 500 | Sr20Ge8Cl8 | 33.262 | 9 | −114193.38540 | 7.0598 7.4589 | −0.551 | 1.9751 |
| Our DFT code | r2scan+rvv10 | 500 | Sr20Ge8Cl8 | 33.262 | 9 | −114193.67936 | 7.1006 7.4525 | −0.528 | 2.3253 |
| Our DFT code | r2scan+rvv10 | 500 | Sr20Ge8Cl8 | 33.262 | 9 | −114193.73691 | 6.9508 7.3129 | −0.541 | 2.3180 |
| Our DFT code | r2scan+rvv10 | 500 | Sr20Ge8Cl8 | 33.262 | 9 | −114193.47185 | 6.9413 7.4131 | −0.297 | 3.0592 |
| Our DFT code | r2scan+rvv10 | 500 | Sr20Ge8Cl8 | 33.262 | 9 | −114194.70137 | 6.9625 7.4585 | −0.614 | 2.9834 |
| Our DFT code | r2scan+rvv10 | 500 | Sr20Ge8Cl8 | 33.262 | 9 | −114193.31703 | 7.0232 7.5215 | −0.167 | 4.6596 |
| Our DFT code | r2scan+rvv10 | 500 | Sr20Ge8Cl8 | 33.262 | 9 | −114193.65075 | 6.9766 7.5628 | −0.782 | 2.2926 |
| Our DFT code | r2scan+rvv10 | 500 | Sr20Ge8Cl8 | 33.262 | 9 | −114193.93821 | 6.9143 7.4603 | −0.949 | 2.5355 |
| Our DFT code | r2scan+rvv10 | 500 | Sr20Ge8Cl8 | 33.262 | 9 | −114193.22370 | 6.9785 7.4394 | −0.689 | 2.9672 |
| Our DFT code | r2scan+rvv10 | 500 | Sr20Ge8Cl8 | 33.262 | 9 | −114194.16944 | 6.9446 7.1701 | −0.870 | 1.7655 |
| Our DFT code | r2scan+rvv10 | 500 | Sr20Ge8Cl8 | 33.262 | 9 | −114194.47631 | 6.9561 7.5604 | −1.329 | 1.5354 |
| Our DFT code | r2scan+rvv10 | 500 | Sr20Ge8Cl8 | 33.262 | 9 | −114194.07818 | 7.0560 7.5204 | −0.804 | 1.6807 |
| Our DFT code | r2scan+rvv10 | 500 | Sr20Ge8Cl8 | 33.262 | 9 | −114194.93888 | 6.9156 7.3763 | −1.119 | 1.9023 |
| Our DFT code | r2scan+rvv10 | 500 | Sr20Ge8Cl8 | 33.262 | 9 | −114194.39049 | 6.9839 7.5010 | −0.589 | 2.4101 |

Further known sources of error: the form of the fit or interpolation.
